# The study of a defect in HSE06 for F3-1: KH2Pb2AuO4

Its self-consistent runs, the preliminary ones and those for corrections included. Energies and band edges depend on the cutoff and k-points, and different programs and functionals share no zero. A gap that is reported also takes in k-points off these meshes
| Program | Functional | Cutoff (eV) | Cell | Å³/atom | k-points | Energy (eV) | Band edges on its mesh (eV) | Pressure (GPa) | Largest force (eV/Å) |
| --- | --- | --- | --- | --- | --- | --- | --- | --- | --- |
| Our DFT code | r2scan+rvv10 | 500 | K4Pb8Au4O16H8 | 15.988 | 8 | −163371.53763 | 6.9211 9.3401 | −0.281 | 0.0727 |
| Our DFT code | r2scan+rvv10 | 500 | K4Pb8Au4O16H8 | 15.962 | 8 | −163371.54387 | 6.9590 9.3822 | 0.003 | 0.0044 |
| Our DFT code | r2scan+rvv10 | 500 | K4Pb8Au4O16H8 | 15.962 | 25 | −163371.54364 | 7.0651 9.3778 | 0.003 | 0.0043 |
| Our DFT code | r2scan (the frozen core as stored) | 500 | K4Pb8Au4O16H8 | 15.962 | 8 | −163417.90802 | 6.9846 9.4535 | 1.114 | 0.0688 |
| Our DFT code | r2scan (the frozen core as stored) | 500 | K4Pb8Au4O16H8 | 15.962 | 25 | −163417.90781 | 7.0898 9.4488 | 1.114 | 0.0687 |
| Our DFT code | r2scan (the frozen core as stored) | 500 | K4Pb8Au4O16H8 | 15.962 | 25 | −163417.90781 | 7.0898 9.4488 |  |  |
| Our DFT code | hse06 (the frozen core as stored) | 500 | K4Pb8Au4O16H8 | 15.962 | 5 | −163245.00748 | 6.5867 9.5737 |  |  |
| Our DFT code | r2scan (the frozen core as stored) | 500 | K4Pb8Au4O16H8 | 15.962 | 12 | −163417.90790 | 7.0952 9.4706 | 1.114 | 0.0687 |
| VASP | r2scan | 420 | K4Pb8Au4O16H8 | 15.962 | 12 | −843.85200 |  | 0.232 | 0.1415 |
| VASP | r2scan+rvv10 | 420 | K4Pb8Au4O16H8 | 15.962 | 12 | −835.42185 |  | −0.731 | 0.1951 |
| Our DFT code | r2scan | 500 | K4Pb8Au4O16H8 | 15.962 | 8 | −163417.94183 | 6.9839 9.4519 | 1.110 | 0.0646 |
| Our DFT code | r2scan | 500 | K4Pb8Au4O16H8 | 15.962 | 25 | −163417.94161 | 7.0891 9.4472 | 1.111 | 0.0645 |
| Our DFT code | r2scan | 500 | K4Pb8Au4O16H8 | 15.962 | 8 | −163417.94183 | 6.9839 9.4519 |  |  |
| Our DFT code | r2scan | 500 | K4Pb8Au4O16H8 | 15.962 | 10 | −163417.94173 | 7.0625 9.4519 |  |  |

Its other runs
| Program | Run | Functional | Cutoff or basis | Atoms | k-mesh | Charge | Energy (eV) | Levels round the gap (eV) |
| --- | --- | --- | --- | --- | --- | --- | --- | --- |
| VASP | supercell | pbesol | 420 eV | 80 | one point |  | −406.77500 | 1.518 1.717 3.781 3.973 |
| VASP | supercell | pbesol | 420 eV | 81 | one point | +1 | −412.72311 | 1.511 1.760 3.672 3.875 |
| VASP | supercell | pbesol | 420 eV | 81 | one point | +1 | −412.63031 | 1.551 1.768 3.653 3.936 |
| VASP | supercell | pbesol | 420 eV | 81 | one point | +1 | −412.76646 | 1.557 1.750 3.793 4.018 |
| VASP | supercell | pbesol | 420 eV | 81 | one point | +1 | −412.28327 | 1.510 1.719 3.082 3.840 |
| VASP | supercell | pbesol | 420 eV | 81 | one point | +3 | −416.05709 | 1.399 1.423 1.609 3.735 |
| VASP | supercell | pbesol | 420 eV | 81 | one point | +3 | −416.03010 | 1.391 1.471 1.676 3.772 |
| VASP | supercell | pbesol | 420 eV | 81 | one point | +3 | −416.17318 | 1.430 1.461 1.660 3.819 |
| VASP | supercell | pbesol | 420 eV | 81 | one point | +3 | −415.57297 | 1.378 1.399 1.589 3.175 |
| VASP | supercell | pbesol | 420 eV | 81 | one point | -1 | −406.10860 | 1.751 2.493 3.753 3.933 |
| VASP | supercell | pbesol | 420 eV | 81 | one point | -1 | −406.21540 | 1.721 2.575 3.799 3.993 |
| VASP | supercell | pbesol | 420 eV | 81 | one point | -1 | −406.20870 | 1.726 2.594 3.790 3.999 |
| VASP | supercell | pbesol | 420 eV | 81 | one point | -1 | −406.17682 | 1.729 2.503 3.797 3.998 |
| VASP | supercell | pbesol | 420 eV | 81 | one point |  | −409.02983 | 1.736 3.692 3.951 4.049; 1.543 1.745 3.779 4.030 |
| VASP | supercell | pbesol | 420 eV | 81 | one point |  | −408.83550 | 1.702 2.216 3.845 4.030; 1.520 1.712 2.660 3.859 |
| VASP | supercell | pbesol | 420 eV | 81 | one point | +2 | −414.51162 | 1.473 1.663 3.796 4.018; 1.494 1.536 1.732 3.806 |
| VASP | supercell | r2scan+rvv10 | 420 eV | 80 | one point |  | −1670.94983 | 2.180 2.415 4.828 5.028 |
| VASP | supercell | r2scan+rvv10 | 420 eV | 81 | one point | +1 | −1677.80279 | 2.222 2.446 4.829 5.075 |
| VASP | supercell | r2scan+rvv10 | 420 eV | 81 | one point | -1 | −1669.51270 | 2.412 3.356 4.832 5.023 |
| VASP | supercell | r2scan+rvv10 | 420 eV | 81 | one point |  | −1673.04000 | 2.399 2.851 4.888 5.080; 2.185 2.411 3.693 4.908 |
| VASP | supercell | pbesol | 420 eV | 80 | one point |  | −406.77323 | 1.519 1.718 3.782 3.972 |
| VASP | supercell | hse06 | 420 eV | 81 | one point | +1 | −475.80960 | 1.800 2.085 5.059 5.305 |
| VASP | supercell | hse06 | 420 eV | 80 | one point |  | −468.36104 | 1.753 2.046 5.054 5.255 |
| VASP | supercell | hse06 | 420 eV | 81 | one point | -1 | −467.20828 | 2.031 3.057 5.061 5.257 |
